# Ordering by a cluster expansion and Monte Carlo: TaBi6SbF40

DFT here is VASP in r²SCAN+rVV10.

## The cells

The lattice of TaBi6SbF40 (F1), in its primitive cell (Å, degrees and fractional coordinates), with the shared sites' fillings Sb 0.125, Ta 0.125, Bi 0.75
C2/m; a 8.611, b 8.611, c 5.000, α 95.0, β 95.0, γ 112.5
Sb/Ta/Bi 0.761 0.761 0.749
Sb/Ta/Bi 0.293 0.707 0.000
Sb/Ta/Bi 0.707 0.293 0.000
F 0.715 0.525 0.884
F 0.525 0.715 0.884
F 0.081 0.666 0.133
F 0.666 0.081 0.133
F 0.804 0.424 0.347
F 0.424 0.804 0.347
F 0.973 0.768 0.647
F 0.768 0.973 0.647
F 0.196 0.576 0.653
F 0.334 0.919 0.867
F 0.232 0.027 0.353
F 0.628 0.628 0.421
F 0.852 0.852 0.118
F 0.372 0.372 0.579
F 0.285 0.475 0.116
Sb/Ta/Bi 0.239 0.239 0.251
F 0.919 0.334 0.867
F 0.475 0.285 0.116
F 0.148 0.148 0.882
F 0.576 0.196 0.653
F 0.027 0.232 0.353

The last line of VASP's OSZICAR on the fine mesh, in eV for the primitive cell
O1, 48 atoms: 1 F= -.64164860E+03 E0= -.64164860E+03  d E =-.145491E-15
F1-1, 48 atoms: 1 F= -.64164768E+03 E0= -.64164768E+03  d E =-.218286E-36
O3, 48 atoms: 1 F= -.64164593E+03 E0= -.64164593E+03  d E =-.171392E-14
O4, 48 atoms: 1 F= -.64164433E+03 E0= -.64164433E+03  d E =-.858066-164
O5, 48 atoms: 1 F= -.64164267E+03 E0= -.64164267E+03  d E =-.114129-166
O6, 48 atoms: 1 F= -.64164192E+03 E0= -.64164192E+03  d E =-.142703E-25
O7, 48 atoms: 1 F= -.64163912E+03 E0= -.64163912E+03  d E =-.315045-104
O8, 48 atoms: 1 F= -.64163848E+03 E0= -.64163848E+03  d E =-.123326E-21
F1-SQS, 48 atoms: 1 F= -.64163652E+03 E0= -.64163652E+03  d E =-.324403E-35
O10, 48 atoms: 1 F= -.64163098E+03 E0= -.64163098E+03  d E =-.881930E-28
O11, 48 atoms: 1 F= -.64163013E+03 E0= -.64163013E+03  d E =-.327855-139
F1-6, 48 atoms: 1 F= -.64162968E+03 E0= -.64162968E+03  d E =-.130785E-31
O13, 48 atoms: 1 F= -.64160691E+03 E0= -.64160691E+03  d E =-.918403-135
O14, 48 atoms: 1 F= -.64160532E+03 E0= -.64160532E+03  d E =-.306125-117
F1-9, 48 atoms: 1 F= -.64160431E+03 E0= -.64160431E+03  d E =-.111004E-10

Orderings in DFT, in meV per atom from the lowest. Those without an earlier name are named O with their rank
| Ordering | Atoms | Space group | Volume (Å³/atom) | Gap in r²SCAN+rVV10 (eV) | DFT | Predicted with it left out |
| --- | --- | --- | --- | --- | --- | --- |
| O1 | 48 | Pm | 13.66 | 2.469 | 0.00 | 0.18 |
| F1-1 | 48 | P1 | 13.67 | 2.571 | 0.02 | 0.02 |
| O3 | 48 | P1 | 13.64 | 2.574 | 0.06 | 0.09 |
| O4 | 48 | P1 | 13.65 | 2.444 | 0.09 | 0.19 |
| O5 | 48 | P1 | 13.62 | 2.581 | 0.12 | 0.16 |
| O6 | 48 | Cm | 13.64 | 2.579 | 0.14 | 0.18 |
| O7 | 48 | Cm | 13.64 | 2.608 | 0.20 | 0.24 |
| O8 | 48 | Pm | 13.64 | 2.582 | 0.21 | 0.04 |
| F1-SQS | 48 | Cm | 13.68 | 2.609 | 0.25 | 0.10 |
| O10 | 48 | Cm | 13.69 | 2.609 | 0.37 | 0.38 |
| O11 | 48 | P1 | 13.66 | 2.535 | 0.38 | 0.48 |
| F1-6 | 48 | P1 | 13.67 | 2.623 | 0.39 | 0.38 |
| O13 | 48 | P1 | 13.64 | 2.595 | 0.87 | 0.96 |
| O14 | 48 | C2 | 13.67 | 2.578 | 0.90 | 0.79 |
| F1-9 | 48 | C2 | 13.69 | 2.585 | 0.92 | 0.83 |

## The lowest new orderings as DFT relaxed them

O1: a 4.926, b 9.487, c 14.257, α 90.0, β 90.0, γ 100.3
Bi 0.253 0.732 0.500
Bi 0.997 0.998 0.714
Bi 0.998 0.998 0.287
F 0.115 0.878 0.404
F 0.116 0.877 0.597
F 0.861 0.131 0.801
F 0.861 0.130 0.200
F 0.634 0.879 0.306
F 0.634 0.879 0.695
F 0.355 0.621 0.394
F 0.356 0.621 0.607
F 0.361 0.119 0.695
F 0.142 0.869 0.800
F 0.642 0.377 0.394
F 0.600 0.871 0.500
F 0.866 0.632 0.500
F 0.397 0.126 0.500
F 0.880 0.119 0.597
Bi 0.744 0.265 0.500
F 0.142 0.868 0.201
F 0.880 0.120 0.404
F 0.131 0.365 0.501
F 0.361 0.119 0.306
F 0.642 0.376 0.607
Ta 0.251 0.238 0.000
Bi 0.003 0.499 0.210
Bi 0.003 0.499 0.791
F 0.120 0.379 0.906
F 0.120 0.378 0.095
F 0.864 0.633 0.296
F 0.864 0.633 0.705
F 0.637 0.383 0.810
F 0.637 0.382 0.191
F 0.347 0.131 0.903
F 0.347 0.130 0.098
F 0.365 0.620 0.193
F 0.135 0.366 0.298
F 0.656 0.869 0.902
F 0.574 0.375 0.001
F 0.878 0.154 0.000
F 0.421 0.633 0.001
F 0.884 0.625 0.093
Sb 0.757 0.760 0.001
F 0.135 0.366 0.703
F 0.884 0.626 0.908
F 0.120 0.859 0.001
F 0.365 0.620 0.809
F 0.657 0.869 0.099
Energy 0.00 meV per atom.

O3: a 9.495, b 9.440, c 9.442, α 98.0, β 114.2, γ 114.2
Bi 0.607 0.373 0.372
Bi 0.501 0.787 0.213
Ta 0.501 0.208 0.792
F 0.822 0.538 0.347
F 0.821 0.346 0.538
F 0.705 0.772 0.367
F 0.686 0.353 0.773
F 0.565 0.359 0.989
F 0.567 0.990 0.376
F 0.445 0.430 0.216
F 0.445 0.215 0.428
F 0.942 0.125 0.513
F 0.796 0.133 0.727
F 0.037 0.271 0.072
F 0.572 0.197 0.200
F 0.205 0.069 0.068
F 0.920 0.291 0.289
F 0.683 0.967 0.151
Sb 0.878 0.122 0.120
F 0.797 0.727 0.131
F 0.682 0.153 0.964
F 0.303 0.434 0.437
F 0.939 0.513 0.123
F 0.038 0.075 0.269
Bi 0.110 0.876 0.874
Bi 0.001 0.287 0.713
Bi 0.001 0.713 0.287
F 0.323 0.040 0.845
F 0.323 0.847 0.038
F 0.204 0.271 0.868
F 0.204 0.870 0.272
F 0.065 0.879 0.488
F 0.062 0.487 0.877
F 0.946 0.931 0.717
F 0.946 0.718 0.929
F 0.439 0.625 0.012
F 0.299 0.633 0.231
F 0.558 0.786 0.572
F 0.073 0.701 0.700
F 0.700 0.565 0.567
F 0.425 0.799 0.802
F 0.181 0.461 0.655
Bi 0.395 0.629 0.628
F 0.320 0.232 0.647
F 0.179 0.654 0.462
F 0.794 0.940 0.938
F 0.443 0.014 0.644
F 0.558 0.575 0.787
Energy 0.06 meV per atom.

## Every temperature

Canonical Monte Carlo (mchammer), cooling 16 boxes of 6×6×12 cells with 1728 shared sites, for about 77 kept sweeps at each temperature. Energies are from the lowest ordering in DFT, and ± is the standard error over the boxes. Vibrations are left out. The random limit has 0.56 meV per atom (its height over that ordering's fitted energy varies by ± 0.08 over refits), and an entropy of 0.1226 k per atom, from which the rest is integrated. Its error grows on cooling, and can take it below zero
| T (K) | Energy (meV/atom) | Heat capacity (k per shared site) | Entropy (k/atom) | Free energy (meV/atom) |
| --- | --- | --- | --- | --- |
| 40000 | 0.55 ± 0.00 | 0.000 ± 0.000 | 0.1226 | −422.05 |
| 16000 | 0.55 ± 0.00 | 0.000 ± 0.000 | 0.1226 | −168.49 |
| 9000 | 0.54 ± 0.00 | 0.000 ± 0.000 | 0.1226 | −94.54 |
| 6000 | 0.54 ± 0.00 | 0.000 ± 0.000 | 0.1226 | −62.84 |
| 4000 | 0.53 ± 0.00 | 0.000 ± 0.000 | 0.1226 | −41.72 |
| 3000 | 0.52 ± 0.00 | 0.001 ± 0.000 | 0.1225 | −31.16 |
| 2400 | 0.51 ± 0.00 | 0.001 ± 0.000 | 0.1225 | −24.82 |
| 2000 | 0.50 ± 0.00 | 0.002 ± 0.000 | 0.1224 | −20.60 |
| 1700 | 0.49 ± 0.00 | 0.003 ± 0.000 | 0.1224 | −17.44 |
| 1450 | 0.48 ± 0.00 | 0.004 ± 0.000 | 0.1223 | −14.80 |
| 1200 | 0.46 ± 0.00 | 0.005 ± 0.000 | 0.1221 | −12.17 |
| 1050 | 0.45 ± 0.00 | 0.007 ± 0.000 | 0.1220 | −10.59 |
| 900 | 0.43 ± 0.00 | 0.010 ± 0.000 | 0.1218 | −9.01 |
| 780 | 0.41 ± 0.00 | 0.013 ± 0.001 | 0.1216 | −7.76 |
| 680 | 0.39 ± 0.00 | 0.015 ± 0.001 | 0.1212 | −6.71 |
| 600 | 0.37 ± 0.00 | 0.021 ± 0.001 | 0.1208 | −5.88 |
| 520 | 0.34 ± 0.00 | 0.028 ± 0.001 | 0.1202 | −5.05 |
| 450 | 0.31 ± 0.00 | 0.037 ± 0.002 | 0.1195 | −4.32 |
| 390 | 0.28 ± 0.00 | 0.046 ± 0.001 | 0.1185 | −3.71 |
| 340 | 0.24 ± 0.00 | 0.054 ± 0.002 | 0.1173 | −3.20 |
| 300 | 0.20 ± 0.00 | 0.070 ± 0.003 | 0.1159 | −2.80 |
| 260 | 0.15 ± 0.00 | 0.090 ± 0.005 | 0.1140 | −2.40 |
| 225 | 0.10 ± 0.00 | 0.118 ± 0.003 | 0.1114 | −2.06 |
| 195 | 0.04 ± 0.00 | 0.147 ± 0.006 | 0.1082 | −1.77 |
| 170 | −0.02 ± 0.00 | 0.191 ± 0.008 | 0.1043 | −1.55 |
| 145 | −0.10 ± 0.00 | 0.253 ± 0.009 | 0.0983 | −1.33 |
| 125 | −0.18 ± 0.00 | 0.309 ± 0.011 | 0.0911 | −1.16 |
| 119 | −0.21 ± 0.00 | 0.331 ± 0.012 | 0.0885 | −1.12 |
| 114 | −0.23 ± 0.00 | 0.338 ± 0.009 | 0.0860 | −1.08 |
| 109 | −0.26 ± 0.00 | 0.354 ± 0.008 | 0.0835 | −1.04 |
| 105 | −0.28 ± 0.00 | 0.371 ± 0.012 | 0.0812 | −1.01 |
| 100 | −0.31 ± 0.00 | 0.358 ± 0.014 | 0.0781 | −0.98 |
| 95 | −0.34 ± 0.00 | 0.359 ± 0.014 | 0.0743 | −0.95 |
| 90 | −0.37 ± 0.00 | 0.389 ± 0.020 | 0.0710 | −0.92 |
| 85 | −0.39 ± 0.00 | 0.334 ± 0.017 | 0.0672 | −0.89 |
| 81 | −0.42 ± 0.00 | 0.352 ± 0.020 | 0.0638 | −0.86 |
| 75 | −0.45 ± 0.00 | 0.270 ± 0.020 | 0.0595 | −0.83 |
| 62 | −0.49 ± 0.00 | 0.167 ± 0.015 | 0.0516 | −0.77 |
| 50 | −0.52 ± 0.00 | 0.117 ± 0.009 | 0.0449 | −0.72 |
| 40 | −0.54 ± 0.00 | 0.122 ± 0.010 | 0.0402 | −0.68 |

Order of Sb/Ta/Bi in those boxes. α is the Warren–Cowley parameter of a shell, with its number of neighbours: negative where unlike neighbours are commoner than by chance. The strongest wave's share of the occupations' variance, and the correlation beyond a quarter of the box along each axis (a root mean square), are near 0 without long-range order. Both leave out the order that comes from each element's preference for kinds of site, which the next table has, so they are also 0 in a crystal that is fully ordered in that way
| T (K) | α at 4.20 Å (2) | α at 4.92 Å (5.5) | α at 5.11 Å (2) | α at 5.22 Å (0.5) | α at 5.54 Å (0.5) | Strongest wave | Far along a | Far along b | Far along c |
| --- | --- | --- | --- | --- | --- | --- | --- | --- | --- |
| 40000 | 0.002 | −0.001 | −0.002 | −0.001 | 0.003 | 0.011 | 0.02 | 0.02 | 0.02 |
| 16000 | 0.000 | 0.000 | −0.004 | −0.010 | −0.008 | 0.011 | 0.02 | 0.02 | 0.02 |
| 9000 | −0.002 | 0.000 | −0.001 | −0.007 | −0.009 | 0.011 | 0.02 | 0.02 | 0.02 |
| 6000 | −0.002 | 0.002 | 0.000 | −0.018 | −0.013 | 0.011 | 0.02 | 0.02 | 0.02 |
| 4000 | −0.002 | 0.001 | −0.001 | −0.024 | −0.019 | 0.011 | 0.02 | 0.02 | 0.02 |
| 3000 | 0.002 | 0.002 | 0.002 | −0.021 | −0.024 | 0.011 | 0.02 | 0.02 | 0.02 |
| 2400 | 0.000 | 0.001 | −0.002 | −0.031 | −0.033 | 0.011 | 0.02 | 0.02 | 0.02 |
| 2000 | 0.001 | 0.002 | −0.003 | −0.023 | −0.035 | 0.011 | 0.02 | 0.02 | 0.02 |
| 1700 | 0.002 | 0.002 | −0.002 | −0.029 | −0.038 | 0.011 | 0.02 | 0.02 | 0.02 |
| 1450 | 0.000 | 0.004 | 0.000 | −0.041 | −0.042 | 0.011 | 0.02 | 0.02 | 0.02 |
| 1200 | 0.004 | 0.005 | −0.004 | −0.051 | −0.063 | 0.011 | 0.02 | 0.02 | 0.02 |
| 1050 | 0.004 | 0.005 | −0.002 | −0.057 | −0.069 | 0.011 | 0.02 | 0.02 | 0.02 |
| 900 | 0.005 | 0.006 | −0.004 | −0.064 | −0.076 | 0.011 | 0.02 | 0.02 | 0.02 |
| 780 | 0.004 | 0.007 | −0.006 | −0.075 | −0.084 | 0.011 | 0.02 | 0.02 | 0.02 |
| 680 | 0.008 | 0.011 | −0.005 | −0.085 | −0.098 | 0.011 | 0.02 | 0.02 | 0.02 |
| 600 | 0.010 | 0.012 | −0.003 | −0.087 | −0.115 | 0.011 | 0.02 | 0.02 | 0.02 |
| 520 | 0.013 | 0.013 | −0.008 | −0.102 | −0.130 | 0.011 | 0.02 | 0.02 | 0.02 |
| 450 | 0.015 | 0.016 | −0.011 | −0.120 | −0.144 | 0.011 | 0.02 | 0.02 | 0.02 |
| 390 | 0.024 | 0.019 | −0.014 | −0.131 | −0.173 | 0.011 | 0.02 | 0.02 | 0.02 |
| 340 | 0.028 | 0.022 | −0.015 | −0.139 | −0.188 | 0.012 | 0.02 | 0.02 | 0.02 |
| 300 | 0.037 | 0.025 | −0.019 | −0.143 | −0.207 | 0.011 | 0.02 | 0.02 | 0.02 |
| 260 | 0.051 | 0.030 | −0.023 | −0.151 | −0.235 | 0.012 | 0.02 | 0.02 | 0.02 |
| 225 | 0.070 | 0.035 | −0.029 | −0.158 | −0.263 | 0.012 | 0.02 | 0.02 | 0.02 |
| 195 | 0.094 | 0.041 | −0.031 | −0.163 | −0.290 | 0.012 | 0.02 | 0.02 | 0.02 |
| 170 | 0.124 | 0.047 | −0.036 | −0.156 | −0.317 | 0.012 | 0.02 | 0.02 | 0.02 |
| 145 | 0.165 | 0.056 | −0.035 | −0.138 | −0.353 | 0.013 | 0.02 | 0.02 | 0.02 |
| 125 | 0.212 | 0.069 | −0.026 | −0.109 | −0.382 | 0.014 | 0.02 | 0.02 | 0.02 |
| 119 | 0.228 | 0.073 | −0.021 | −0.097 | −0.394 | 0.015 | 0.03 | 0.02 | 0.03 |
| 114 | 0.242 | 0.078 | −0.018 | −0.082 | −0.399 | 0.015 | 0.03 | 0.03 | 0.03 |
| 109 | 0.255 | 0.083 | −0.012 | −0.071 | −0.411 | 0.016 | 0.03 | 0.03 | 0.03 |
| 105 | 0.267 | 0.088 | −0.006 | −0.055 | −0.418 | 0.016 | 0.03 | 0.03 | 0.03 |
| 100 | 0.282 | 0.095 | 0.004 | −0.035 | −0.430 | 0.017 | 0.03 | 0.03 | 0.03 |
| 95 | 0.298 | 0.104 | 0.017 | −0.006 | −0.442 | 0.019 | 0.03 | 0.03 | 0.03 |
| 90 | 0.312 | 0.112 | 0.032 | 0.020 | −0.457 | 0.020 | 0.03 | 0.03 | 0.03 |
| 85 | 0.326 | 0.122 | 0.045 | 0.052 | −0.468 | 0.022 | 0.03 | 0.03 | 0.03 |
| 81 | 0.338 | 0.133 | 0.064 | 0.083 | −0.481 | 0.024 | 0.03 | 0.03 | 0.03 |
| 75 | 0.350 | 0.143 | 0.074 | 0.117 | −0.494 | 0.026 | 0.04 | 0.03 | 0.03 |
| 62 | 0.368 | 0.156 | 0.098 | 0.202 | −0.530 | 0.030 | 0.04 | 0.04 | 0.03 |
| 50 | 0.378 | 0.156 | 0.105 | 0.285 | −0.564 | 0.030 | 0.04 | 0.04 | 0.04 |
| 40 | 0.381 | 0.153 | 0.107 | 0.377 | −0.594 | 0.032 | 0.04 | 0.04 | 0.04 |

The three sizes side by side, as 4×4×4 / 4×4×12 / 6×6×12 cells, with about 1490 / 284 / 77 kept sweeps at each temperature. A larger box whose energy stays above a smaller one's may have fallen out of equilibrium, and its entropy is then too high
| T (K) | Energy (meV/atom) | Heat capacity (k per shared site) | Strongest wave of Sb/Ta/Bi |
| --- | --- | --- | --- |
| 40000 | 0.55 / 0.55 / 0.55 | 0.00 / 0.00 / 0.00 | 0.06 / 0.02 / 0.01 |
| 16000 | 0.55 / 0.55 / 0.55 | 0.00 / 0.00 / 0.00 | 0.06 / 0.02 / 0.01 |
| 9000 | 0.54 / 0.54 / 0.54 | 0.00 / 0.00 / 0.00 | 0.06 / 0.02 / 0.01 |
| 6000 | 0.54 / 0.54 / 0.54 | 0.00 / 0.00 / 0.00 | 0.06 / 0.02 / 0.01 |
| 4000 | 0.53 / 0.53 / 0.53 | 0.00 / 0.00 / 0.00 | 0.06 / 0.02 / 0.01 |
| 3000 | 0.52 / 0.52 / 0.52 | 0.00 / 0.00 / 0.00 | 0.06 / 0.02 / 0.01 |
| 2400 | 0.51 / 0.51 / 0.51 | 0.00 / 0.00 / 0.00 | 0.06 / 0.02 / 0.01 |
| 2000 | 0.50 / 0.50 / 0.50 | 0.00 / 0.00 / 0.00 | 0.06 / 0.02 / 0.01 |
| 1700 | 0.49 / 0.49 / 0.49 | 0.00 / 0.00 / 0.00 | 0.06 / 0.02 / 0.01 |
| 1450 | 0.48 / 0.48 / 0.48 | 0.00 / 0.00 / 0.00 | 0.06 / 0.02 / 0.01 |
| 1200 | 0.46 / 0.46 / 0.46 | 0.01 / 0.01 / 0.01 | 0.06 / 0.02 / 0.01 |
| 1050 | 0.45 / 0.45 / 0.45 | 0.01 / 0.01 / 0.01 | 0.06 / 0.02 / 0.01 |
| 900 | 0.43 / 0.43 / 0.43 | 0.01 / 0.01 / 0.01 | 0.06 / 0.02 / 0.01 |
| 780 | 0.41 / 0.41 / 0.41 | 0.01 / 0.01 / 0.01 | 0.06 / 0.02 / 0.01 |
| 680 | 0.39 / 0.39 / 0.39 | 0.02 / 0.02 / 0.01 | 0.06 / 0.02 / 0.01 |
| 600 | 0.37 / 0.37 / 0.37 | 0.02 / 0.02 / 0.02 | 0.06 / 0.02 / 0.01 |
| 520 | 0.34 / 0.34 / 0.34 | 0.03 / 0.03 / 0.03 | 0.06 / 0.02 / 0.01 |
| 450 | 0.31 / 0.31 / 0.31 | 0.04 / 0.03 / 0.04 | 0.06 / 0.02 / 0.01 |
| 390 | 0.28 / 0.28 / 0.28 | 0.05 / 0.05 / 0.05 | 0.06 / 0.02 / 0.01 |
| 340 | 0.24 / 0.24 / 0.24 | 0.06 / 0.06 / 0.05 | 0.06 / 0.02 / 0.01 |
| 300 | 0.20 / 0.20 / 0.20 | 0.07 / 0.07 / 0.07 | 0.06 / 0.02 / 0.01 |
| 260 | 0.16 / 0.16 / 0.15 | 0.09 / 0.10 / 0.09 | 0.06 / 0.02 / 0.01 |
| 225 | 0.11 / 0.10 / 0.10 | 0.12 / 0.12 / 0.12 | 0.06 / 0.02 / 0.01 |
| 195 | 0.05 / 0.05 / 0.04 | 0.15 / 0.15 / 0.15 | 0.06 / 0.02 / 0.01 |
| 170 | −0.01 / −0.02 / −0.02 | 0.19 / 0.19 / 0.19 | 0.06 / 0.03 / 0.01 |
| 145 | −0.09 / −0.10 / −0.10 | 0.26 / 0.26 / 0.25 | 0.07 / 0.03 / 0.01 |
| 125 | −0.17 / −0.18 / −0.18 | 0.31 / 0.30 / 0.31 | 0.07 / 0.03 / 0.01 |
| 119 | −0.20 / −0.21 / −0.21 | 0.34 / 0.34 / 0.33 | 0.07 / 0.03 / 0.01 |
| 114 | −0.23 / −0.23 / −0.23 | 0.35 / 0.35 / 0.34 | 0.07 / 0.03 / 0.02 |
| 109 | −0.25 / −0.26 / −0.26 | 0.35 / 0.36 / 0.35 | 0.07 / 0.03 / 0.02 |
| 105 | −0.28 / −0.28 / −0.28 | 0.38 / 0.36 / 0.37 | 0.07 / 0.03 / 0.02 |
| 100 | −0.30 / −0.31 / −0.31 | 0.40 / 0.39 / 0.36 | 0.08 / 0.03 / 0.02 |
| 95 | −0.33 / −0.34 / −0.34 | 0.38 / 0.39 / 0.36 | 0.08 / 0.03 / 0.02 |
| 90 | −0.36 / −0.36 / −0.37 | 0.38 / 0.40 / 0.39 | 0.08 / 0.04 / 0.02 |
| 85 | −0.39 / −0.39 / −0.39 | 0.39 / 0.39 / 0.33 | 0.08 / 0.04 / 0.02 |
| 81 | −0.42 / −0.41 / −0.42 | 0.37 / 0.37 / 0.35 | 0.09 / 0.04 / 0.02 |
| 75 | −0.44 / −0.45 / −0.45 | 0.36 / 0.30 / 0.27 | 0.09 / 0.04 / 0.03 |
| 62 | −0.53 / −0.50 / −0.49 | 0.18 / 0.22 / 0.17 | 0.12 / 0.05 / 0.03 |
| 50 | −0.55 / −0.53 / −0.52 | 0.11 / 0.12 / 0.12 | 0.12 / 0.06 / 0.03 |
| 40 | −0.57 / −0.55 / −0.54 | 0.10 / 0.12 / 0.12 | 0.13 / 0.06 / 0.03 |
